# Thermal expansion and heat capacity: MnAsTe4F, polymorph S15

The nominal charges in MnAsTe4F are Mn +4, As +5, Te -2 and F -1.

Thermal expansion and heat capacity of polymorph S15, from harmonic phonons in the learned potential
| At 300 K | Value | Error bar | The bar covers |
| --- | --- | --- | --- |
| Volume expansion, first order (10⁻⁶/K) | 37.2 | ±7.8 | supercell, mesh and strain; the two theories |
| Volume expansion, quasi-harmonic over volume (10⁻⁶/K) | 45.1 | ±7.9 | the two theories; the fit's range |
| Grüneisen parameter, αBV/Cv | 0.73 | ±0.15 | supercell, mesh and strain; the two theories |
| Cp (J/(K mol of atoms)) | 24.09 | ±0.16 | supercell, mesh and strain; the expansion's bar |
| Vibrational entropy (J/(K mol of atoms)) | 42.08 | ±0.04 | supercell, mesh and strain |
| Static bulk modulus (GPa) | 29.6 | ±0.1 | supercell, mesh and strain |
| Bulk modulus, quasi-harmonic over volume (GPa) | 27.1 | ±0.5 | the fit's range |
| Cp (J/(g K)) | 0.256 | ±0.002 | supercell, mesh and strain; the expansion's bar |
| Debye temperature of the hot limit, from the mean square frequency (K) | 294 | not calculated | nothing |

Linear expansion of S15 at 300 K, to first order (10⁻⁶/K)
| Run | Along a | Along b | Along c | Least principal value | Middle | Greatest |
| --- | --- | --- | --- | --- | --- | --- |
| Main | 13.6 | 9.3 | 16.9 | 3.6 | 12.4 | 21.2 |
| Repeated with other settings | 12.5 | 9.6 | 22.5 | −13.5 | 23.9 | 27.6 |

Against temperature
| T (K) | Volume expansion, first order (10⁻⁶/K) | Volume expansion, quasi-harmonic over volume (10⁻⁶/K) | Cp, first order (J/(g K)) | Bulk modulus, quasi-harmonic over volume (GPa) |
| --- | --- | --- | --- | --- |
| 100 | 30.1 | 34.5 | 0.197 | 28.7 |
| 200 | 35.5 | 41.6 | 0.242 | 27.9 |
| 300 | 37.2 | 45.1 | 0.256 | 27.1 |
| 400 | 38.0 | 47.6 | 0.262 | 26.2 |
| 600 | 38.6 | none | 0.267 | none |
| 900 | 38.8 | none | 0.272 | none |

Sources of the error bar on the first-order volume expansion of S15, added in quadrature
| Source | Arithmetic | Change (10⁻⁶/K) |
| --- | --- | --- |
| supercell, mesh and strain | 37.90 − 37.24 | 0.66 |
| the two theories | 45.05 − 37.24 | 7.81 |

Limits and warnings
No bar covers anharmonicity beyond the quasi-harmonic level or the functional's error.
The two runs' linear values differ by over half of their range, so the anisotropy isn't resolved.
The potential has no spins, so magnetic order, its heat capacity and its coupling to the lattice are left out.
In S15 44% of the rms force at 600 K isn't harmonic, so its values at that temperature and above are rough.
No separate long-range electric term is added to the phonons, so the splitting of longitudinal from transverse optical modes is missing at Γ and rough near it.
Values above room temperature assume that the phase survives.

Wall time and hardware
The relaxation and the phonons at rest, under strain and at each volume, with their tests, in the learned potential, for S15 (14 atoms in the cell): 7 s on one H100 and 20 CPU cores, both shared with up to five other calculations.


The route over volume fits a parabola to the phonons' free energy and entropy. On the same volumes, other polynomials give:
| T (K) | Fit | Volume expansion (10⁻⁶/K) | Bulk modulus (GPa) |
| --- | --- | --- | --- |
| 300 | Parabola, as above | 45.1 | 27.1 |
| 300 | Cubic | 40.1 | 29.3 |
| 300 | Quartic | 32.9 | 35.5 |
| 400 | Parabola, as above | 47.6 | 26.2 |
| 400 | Cubic | 39.2 | 29.9 |
| 400 | Quartic | 26.4 | 41.8 |
So these quasi-harmonic values hang on the fit's order, which no bar covers. The higher orders also follow the noise more, so they
  don't replace the parabola's.